# A search for the first reaction for F1-1: MnSn4HN3

Its self-consistent runs, the preliminary ones and those for corrections included. Energies and band edges depend on the cutoff and k-points, and different programs and functionals share no zero
| Program | Functional | Cutoff (eV) | Cell | Å³/atom | k-points | Energy (eV) | Pressure (GPa) | Largest force (eV/Å) |
| --- | --- | --- | --- | --- | --- | --- | --- | --- |
| VASP | r2scan+rvv10 (spin) | 500 | N4 | 22.291 | 15 | −36.05273 |  | 0.8849 |
| VASP | r2scan+rvv10 | 600 | N4 | 20.298 | 9 | −36.10098 | 0.019 | 0.0264 |
| VASP | r2scan+rvv10 | 600 | N4 | 20.020 | 9 | −36.10134 | 0.048 | 0.0305 |
| VASP | r2scan+rvv10 | 600 | N4 | 20.020 | 39 | −36.10165 | −0.016 | 0.0299 |
| VASP | r2scan+rvv10 (spin) | 500 | H12N4 | 7.914 | 8 | −82.50638 |  | 0.1259 |
| VASP | r2scan+rvv10 | 600 | H12N4 | 7.282 | 6 | −82.60072 | −0.082 | 0.0177 |
| VASP | r2scan+rvv10 | 600 | H12N4 | 7.282 | 22 | −82.60153 | −0.387 | 0.0177 |
| VASP | r2scan+rvv10 (spin) | 500 | Mn1N1 | 9.319 | 16 | −26.23013 |  | 0.0000 |
| VASP | r2scan+rvv10 (spin) | 600 | Mn1N1 | 9.189 | 47 | −26.25809 | 0.049 | 0.0000 |
| VASP | r2scan+rvv10 (spin) | 500 | Mn2N2 | 9.189 | 144 | −52.73777 |  | 0.0000 |
| VASP | r2scan+rvv10 (spin) | 500 | Mn1N1 | 9.189 | 104 | −26.24740 |  | 0.0000 |
| VASP | r2scan+rvv10 (spin) | 500 | Mn1N1 | 9.189 | 84 | −26.24663 |  | 0.0000 |
| VASP | r2scan+rvv10 (spin) | 500 | Mn2N2 | 9.189 | 144 | −51.90851 |  | 0.0000 |
| VASP | r2scan+rvv10 (spin) | 500 | Mn4N4 | 9.189 | 89 | −105.03354 |  | 0.0000 |
| VASP | r2scan+rvv10 (spin) | 500 | Mn1N1 | 9.189 | 119 | −26.24878 |  | 0.0000 |
| VASP | r2scan+rvv10 (spin) | 500 | Mn4N4 | 9.189 | 98 | −104.74776 |  | 0.8227 |
| VASP | r2scan+rvv10 (spin) | 600 | Mn2N2 | 9.164 | 30 | −52.77361 | −0.189 | 0.0000 |
| VASP | r2scan+rvv10 (spin) | 600 | Mn2N2 | 9.164 | 275 | −52.75892 | −0.918 | 0.0000 |
| VASP | r2scan+rvv10 (spin) | 500 | Ca10F5 | 28.522 | 6 | −161.09037 |  | 0.1512 |
| VASP | r2scan+rvv10 (spin) | 600 | Ca10F5 | 28.140 | 13 | −161.16103 | 0.007 | 0.0230 |
| VASP | r2scan+rvv10 | 500 | Ca10F5 | 28.140 | 21 | −160.84784 |  | 0.0904 |
| VASP | r2scan+rvv10 (spin) | 500 | Ca10F5 | 28.140 | 21 | −161.13151 |  | 0.0383 |
| VASP | r2scan+rvv10 (spin) | 600 | Ca10F5 | 28.140 | 36 | −161.15328 | −0.010 | 0.0394 |
| VASP | r2scan+rvv10 (spin) | 500 | Ca2F6 | 11.819 | 18 | −65.28829 |  | 0.0969 |
| VASP | r2scan+rvv10 (spin) | 600 | Ca2F6 | 11.754 | 32 | −65.27925 | −0.020 | 0.0066 |
| VASP | r2scan+rvv10 | 500 | Ca2F6 | 11.754 | 48 | −65.31796 |  | 0.0133 |
| VASP | r2scan+rvv10 (spin) | 500 | Ca2F6 | 11.754 | 48 | −65.28390 |  | 0.0110 |
| VASP | r2scan+rvv10 (spin) | 500 | Ca2F6 | 11.754 | 48 | −65.28541 |  | 0.0081 |
| VASP | r2scan+rvv10 (spin) | 500 | Ca2F6 | 11.754 | 48 | −65.31796 |  | 0.0141 |
| VASP | r2scan+rvv10 (spin) | 500 | Ca4F12 | 11.754 | 42 | −130.63603 |  | 0.0121 |
| VASP | r2scan+rvv10 (spin) | 500 | Ca2F6 | 11.754 | 53 | −65.28646 |  | 0.0108 |
| VASP | r2scan+rvv10 (spin) | 500 | Ca4F12 | 11.754 | 28 | −130.64431 |  | 0.0169 |
| VASP | r2scan+rvv10 | 600 | Ca2F6 | 11.754 | 138 | −65.28955 | −0.586 | 0.0094 |
| VASP | r2scan+rvv10 (spin) | 500 | Ca1F2 | 13.533 | 10 | −30.16720 |  | 0.0000 |
| VASP | r2scan+rvv10 | 600 | Ca1F2 | 13.219 | 8 | −30.17696 | 0.033 | 0.0000 |
| VASP | r2scan+rvv10 | 600 | Ca1F2 | 13.219 | 29 | −30.17706 | 0.017 | 0.0000 |
| VASP | r2scan+rvv10 (spin) | 500 | Ca4F8 | 12.305 | 12 | −120.42224 |  | 0.0464 |
| VASP | r2scan+rvv10 | 600 | Ca4F8 | 12.062 | 10 | −120.42164 | −0.067 | 0.0078 |
| VASP | r2scan+rvv10 | 600 | Ca4F8 | 12.062 | 36 | −120.42181 | −0.007 | 0.0057 |
| VASP | r2scan+rvv10 (spin) | 500 | Ca2F4 | 15.940 | 12 | −59.77253 |  | 0.0643 |
| VASP | r2scan+rvv10 | 600 | Ca2F4 | 15.615 | 9 | −59.76114 | 0.025 | 0.0021 |
| VASP | r2scan+rvv10 | 600 | Ca2F4 | 15.615 | 33 | −59.76117 | 0.016 | 0.0021 |
| VASP | r2scan+rvv10 (spin) | 500 | Sn6N8 | 13.177 | 4 | −217.73994 |  | 0.0009 |
| VASP | r2scan+rvv10 | 600 | Sn6N8 | 13.102 | 4 | −217.76722 | 0.068 | 0.0017 |
| VASP | r2scan+rvv10 | 600 | Sn6N8 | 13.102 | 10 | −217.82065 | 0.183 | 0.0063 |
| VASP | r2scan+rvv10 (spin) | 500 | Ca4Mn1F10 | 13.069 | 5 | −150.93340 |  | 0.1021 |
| VASP | r2scan+rvv10 (spin) | 600 | Ca4Mn1F10 | 12.837 | 4 | −150.96684 | 0.018 | 0.0033 |
| VASP | r2scan+rvv10 (spin) | 500 | Ca8Mn2F20 | 12.837 | 21 | −301.93674 |  | 0.0344 |
| VASP | r2scan+rvv10 (spin) | 500 | Ca4Mn1F10 | 12.837 | 20 | −150.95933 |  | 0.0127 |
| VASP | r2scan+rvv10 (spin) | 500 | Ca4Mn1F10 | 12.837 | 5 | −150.95873 |  | 0.0128 |
| VASP | r2scan+rvv10 (spin) | 600 | Ca4Mn1F10 | 12.837 | 20 | −150.96680 | −0.025 | 0.0052 |
| VASP | r2scan+rvv10 (spin) | 500 | Ca4H16N8 | 9.661 | 8 | −192.82342 |  | 0.1304 |
| VASP | r2scan+rvv10 | 600 | Ca4H16N8 | 9.389 | 8 | −192.96849 | −0.002 | 0.0109 |
| VASP | r2scan+rvv10 | 600 | Ca4H16N8 | 9.389 | 26 | −192.96996 | −0.192 | 0.0115 |
